# Phonons of YF3 in DFT: Y2Si3Se3F30

Calculated with VASP (r²SCAN+rVV10) and phonopy.

## The displacements

| Run | Atom | Displacement (Å) | Energy above the undisplaced cell (meV) | Restoring force over displacement (eV/Å²) | Electronic steps |
| --- | --- | --- | --- | --- | --- |
| 1 | F 1 | −0.0124 −0.0133 −0.0084 | 2.12 | 8.671 | 10 |
| 2 | F 1 | −0.0124 0.0133 0.0084 | 2.48 | 10.445 | 10 |
| 3 | F 1 | 0.0100 0.0107 −0.0136 | 1.82 | 6.919 | 10 |
| 4 | F 7 | −0.0124 −0.0133 −0.0084 | 1.93 | 7.414 | 10 |
| 5 | F 7 | −0.0124 0.0133 0.0084 | 1.66 | 5.944 | 10 |
| 6 | F 7 | 0.0100 0.0107 −0.0136 | 2.07 | 8.346 | 10 |
| 7 | F 25 | −0.0124 −0.0133 −0.0084 | 1.35 | 4.396 | 10 |
| 8 | F 25 | −0.0124 0.0133 0.0084 | 1.79 | 6.768 | 10 |
| 9 | F 25 | 0.0100 0.0107 −0.0136 | 2.05 | 7.952 | 9 |
| 10 | Y 73 | −0.0124 −0.0133 −0.0084 | 3.51 | 15.093 | 10 |
| 11 | Y 73 | −0.0124 0.0133 0.0084 | 3.84 | 17.396 | 10 |
| 12 | Y 73 | 0.0100 0.0107 −0.0136 | 3.73 | 16.560 | 10 |
| 13 | F 1 | 0.0124 0.0133 0.0084 | 2.17 | 8.508 | 10 |
| 14 | F 1 | 0.0124 −0.0133 −0.0084 | 2.58 | 10.557 | 10 |
| 15 | F 1 | −0.0100 −0.0107 0.0136 | 1.83 | 7.063 | 10 |
| 16 | F 7 | 0.0124 0.0133 0.0084 | 1.97 | 7.762 | 10 |
| 17 | F 7 | 0.0124 −0.0133 −0.0084 | 1.57 | 5.920 | 10 |
| 18 | F 7 | −0.0100 −0.0107 0.0136 | 2.13 | 8.330 | 9 |
| 19 | F 25 | 0.0124 0.0133 0.0084 | 1.25 | 4.351 | 9 |
| 20 | F 25 | 0.0124 −0.0133 −0.0084 | 1.79 | 6.835 | 9 |
| 21 | F 25 | −0.0100 −0.0107 0.0136 | 2.00 | 7.986 | 10 |
| 22 | Y 73 | 0.0124 0.0133 0.0084 | 3.37 | 15.055 | 10 |
| 23 | Y 73 | 0.0124 −0.0133 −0.0084 | 3.99 | 17.410 | 10 |
| 24 | Y 73 | −0.0100 −0.0107 0.0136 | 3.75 | 16.507 | 10 |

## The run that the report quotes

```
DAV:   4    -0.111930355200E+04   -0.20989E-02   -0.58932E-02  1352   0.900E-01    0.633E-01
DAV:   5    -0.111929857894E+04    0.49731E-02   -0.11767E-02  1336   0.279E-01    0.243E-01
DAV:   6    -0.111929837935E+04    0.19959E-03   -0.35875E-03  1528   0.146E-01    0.628E-02
DAV:   7    -0.111929841409E+04   -0.34739E-04   -0.36376E-04  1760   0.443E-02    0.356E-02
DAV:   8    -0.111929840515E+04    0.89367E-05   -0.12696E-05   968   0.144E-02    0.154E-02
DAV:   9    -0.111929840037E+04    0.47845E-05   -0.14305E-05   992   0.862E-03    0.811E-03
DAV:  10    -0.111929840277E+04   -0.24051E-05   -0.17486E-06   736   0.637E-03
   1 F= -.11192984E+04 E0= -.11192984E+04  d E =-.200463E-40
```

```
  FREE ENERGIE OF THE ION-ELECTRON SYSTEM (eV)
  ---------------------------------------------------
  free  energy   TOTEN  =     -1119.29840277 eV

  energy  without entropy=    -1119.29840277  energy(sigma->0) =    -1119.29840277
 POSITION                                       TOTAL-FORCE (eV/Angst)
 -----------------------------------------------------------------------------------
      1.05905      2.98892     -9.19615        -0.003814     -0.005878     -0.001969
      1.05905      2.98892     -4.85239        -0.003387     -0.000665     -0.000418
     -5.32075     -3.85438     -4.85239         0.001941     -0.001849     -0.003990
      1.05905      9.83222     -4.85239        -0.006898      0.003444     -0.003232
     -5.32075      2.98892     -4.85239        -0.004341      0.002498     -0.001576
     -5.32075      2.98892     -0.50863        -0.017210      0.012312      0.009042
     -4.24896     -2.98892     -2.68051         0.017446     -0.017922     -0.004404
      2.13085      3.85438     -7.02427         0.000823     -0.006956      0.005037
     -4.24896     -2.98892     -7.02427         0.004323     -0.001562      0.000326
     -4.24896      3.85438      1.66325        -0.006511      0.002850     -0.002681
     -4.24896      3.85438     -7.02427         0.000604      0.001034     -0.002881
     -4.24896      3.85438     -2.68051        -0.000740      0.005648     -0.002054
     -2.13085      7.27603     -6.00700        -0.002033      0.005579      0.001047
     -2.13085      7.27603     -1.66325        -0.003942     -0.000376      0.000354
     -8.51066      0.43273     -1.66325        -0.003680      0.002832      0.003751
     -2.13085      0.43273    -10.35076        -0.002958      0.001331      0.003517
     -2.13085      0.43273     -6.00700        -0.000447     -0.004285      0.001037
     -2.13085      0.43273     -1.66325         0.007680     -0.029395     -0.010882
     -1.05905     -0.43273     -3.83513         0.019630     -0.014147     -0.010620
      5.32075      6.41057     -8.17888         0.011938     -0.004002      0.005328
     -1.05905     -0.43273     -8.17888         0.001545     -0.001306      0.003149
     -7.43886     -0.43273     -3.83513        -0.002902      0.001661      0.001182
     -1.05905      6.41057     -8.17888        -0.003578      0.006688      0.002060
     -1.05905      6.41057     -3.83513         0.001271      0.003664     -0.000614
     -9.43153      1.71083      0.37098         0.008956      0.005268      0.005687
     -3.05172      8.55413     -3.97278         0.006131      0.000302     -0.002738
     -3.05172      8.55413      0.37098         0.000792     -0.000666      0.004934
     -3.05172      1.71083      0.37098        -0.001188      0.004972      0.012090
     -3.05172      1.71083     -8.31653         0.001203     -0.000359      0.002844
     -3.05172      1.71083     -3.97278         0.006205      0.004901     -0.007095
     -6.51799      5.13248      2.54286         0.020760     -0.012845     -0.007190
     -6.51799      5.13248     -6.14465         0.001252     -0.001441      0.003328
     -6.51799      5.13248     -1.80090        -0.003616     -0.002464      0.013268
     -6.51799     -1.71083     -1.80090        -0.011517     -0.002352      0.003382
     -0.13818      5.13248     -6.14465        -0.004241      0.000214      0.005458
     -0.13818      5.13248     -1.80090        -0.002859      0.000145     -0.000901
      0.13818      1.71083    -11.23038         0.006183     -0.000722      0.000111
      0.13818      1.71083     -6.88662         0.002096     -0.000979     -0.001654
      0.13818      1.71083     -2.54286         0.008195     -0.000145     -0.006897
      0.13818      8.55413     -6.88662        -0.006741      0.008369     -0.004570
     -6.24163      1.71083     -6.88662         0.000282      0.000935     -0.007199
     -6.24163      1.71083     -2.54286        -0.006810      0.004835     -0.001046
      3.05172      5.13248     -9.05850         0.014960     -0.011810     -0.023894
     -3.32808     -1.71083     -9.05850        -0.002590      0.000317      0.000771
     -3.32808     -1.71083     -4.71474         0.017345     -0.011044     -0.012149
     -3.32808      5.13248     -9.05850        -0.004688      0.001004     -0.003326
     -3.32808      5.13248     -4.71474        -0.002264      0.001627     -0.003977
     -3.32808      5.13248     -0.37098        -0.009654      0.001561     -0.000081
     -5.32075      7.27603     -4.85239         0.000306     -0.000743     -0.001858
     -5.32075      7.27603     -0.50863        -0.002627     -0.006951      0.001572
    -11.70056      0.43273     -0.50863         0.003237     -0.004626     -0.003178
      1.05905      7.27603     -4.85239        -0.004334      0.002690     -0.001159
     -5.32075      0.43273     -4.85239        -0.004422      0.003789     -0.008019
     -5.32075      0.43273     -0.50863        -0.015032      0.008948      0.005924
     -4.24896     -0.43273     -2.68051         0.034787     -0.028377     -0.009468
      2.13085      6.41057     -7.02427         0.000878      0.005744      0.005922
     -4.24896     -0.43273     -7.02427         0.004505     -0.000673     -0.000953
     -4.24896      6.41057      1.66325        -0.002815     -0.002454     -0.002998
     -4.24896      6.41057     -7.02427         0.003161      0.001696     -0.001807
     -4.24896      6.41057     -2.68051         0.001670      0.001222     -0.000413
     -2.13085      9.83222     -6.00700         0.016121     -0.026515      0.000298
     -2.13085      9.83222     -1.66325        -0.001192     -0.001335      0.001394
     -8.51066      2.98892     -1.66325         0.002684      0.003716      0.009197
     -2.13085      2.98892    -10.35076        -0.004037      0.001345      0.001540
     -2.13085      2.98892     -6.00700        -0.001110      0.001458      0.000105
     -2.13085      2.98892     -1.66325        -0.000429      0.010384      0.000320
     -7.43886      3.85438      0.50863         0.032256     -0.034352     -0.032197
     -1.05905     10.69768     -3.83513         0.008626     -0.006569     -0.006230
     -7.43886      3.85438     -3.83513         0.002350      0.000879      0.003468
     -7.43886     -2.98892     -3.83513         0.000487      0.000688      0.002284
     -1.05905      3.85438     -8.17888        -0.000340     -0.001941      0.002383
     -1.05905      3.85438     -3.83513         0.004331     -0.000101     -0.000304
     -2.34293     -1.72409     -2.45565        -0.243801      0.218150      0.134179
      4.02451      5.13248     -6.79098        -0.012653      0.010751     -0.020164
     -2.35530     -1.71083     -6.79098        -0.008543      0.010832     -0.013664
     -8.73511     -1.71083     -2.44723         0.015389      0.000481      0.001179
     -2.35530      5.13248     -6.79098         0.003185     -0.002080      0.002235
     -2.35530      5.13248     -2.44723         0.002248     -0.003623      0.003225
     -0.83461      8.55413     -4.61910         0.009491     -0.012211      0.023123
     -7.21442      1.71083     -4.61910         0.007034     -0.000796      0.003864
     -7.21442      1.71083     -0.27535         0.018221     -0.044142     -0.021921
     -0.83461      1.71083     -8.96286         0.001232      0.007226     -0.000551
     -0.83461      1.71083     -4.61910        -0.009233      0.015010      0.007985
     -0.83461      1.71083     -0.27535        -0.023883     -0.010561     -0.012049
     -5.54520     -1.71083     -4.06841         0.018286      0.016458      0.029108
      0.83461      5.13248     -8.41217         0.033103      0.000585     -0.023015
      0.83461      5.13248     -4.06841        -0.001059     -0.005566     -0.003308
     -5.54520      5.13248      0.27535         0.058263      0.015611     -0.026916
     -5.54520      5.13248     -8.41217         0.001612      0.003396      0.018932
     -5.54520      5.13248     -4.06841         0.002135     -0.006609     -0.006399
     -4.02451      8.55413     -6.24029        -0.028935     -0.006358      0.003360
     -4.02451      8.55413     -1.89653         0.001027      0.002874     -0.003892
    -10.40432      1.71083     -1.89653        -0.008793     -0.002310     -0.005875
      2.35530      8.55413     -6.24029         0.014240     -0.014998     -0.009085
     -4.02451      1.71083     -6.24029         0.000214     -0.005933      0.006971
     -4.02451      1.71083     -1.89653         0.029203     -0.064932     -0.012810
 -----------------------------------------------------------------------------------
    total drift:                               -0.000064     -0.000042      0.000024
```

## Frequencies at the wave vectors that the supercell holds, in THz

(0.333, 0.000, −0.333): 2.87 3.07 3.31 3.92 4.26 4.43 4.59 4.86 5.01 5.10 5.17 5.60 5.84 6.14 6.19 6.41 6.69 6.97 7.04 7.19 7.35 7.50 7.94 8.05 8.27 8.47 8.50 8.82 9.04 9.22 9.36 9.69 10.10 10.34 10.51 10.71 11.08 11.19 11.28 11.37 11.92 12.66 12.86 12.92 14.16 14.53 15.10 15.12

(−0.333, 0.500, −0.167): 3.05 3.05 3.47 3.47 4.00 4.00 4.35 4.35 5.59 5.59 5.93 5.93 6.14 6.14 6.25 6.25 6.41 6.41 6.83 6.83 7.07 7.07 7.94 7.94 8.24 8.24 8.95 8.95 9.33 9.33 9.68 9.68 10.22 10.22 10.75 10.75 10.97 10.97 11.22 11.22 12.39 12.39 12.79 12.79 14.54 14.54 14.93 14.93

(0.000, 0.500, 0.500): 3.19 3.19 3.19 3.19 4.06 4.06 4.06 4.06 4.89 4.89 4.90 4.90 6.32 6.32 6.32 6.32 6.47 6.47 6.47 6.47 7.61 7.61 7.61 7.61 8.87 8.87 8.88 8.88 9.89 9.89 9.90 9.90 10.14 10.14 10.14 10.14 11.46 11.46 11.46 11.46 12.43 12.43 12.44 12.44 15.04 15.04 15.04 15.04

Further known sources of error: the phonons' missing dipole–dipole term.
